# Excerpts of the magnetic runs: K3CrB2O6

The nominal charges in K3CrB2O6 are K +1, Cr +3, B +3 and O -2.

Starting structure, polymorph S4, as r²SCAN+rVV10 relaxed it
atoms  volume (Å³ an atom)
24     13.660

Our DFT code, linear response in r²SCAN+U, polymorph S4, in a first state, with U in = Cr 4.0 eV, cell repeated 2×1×1
Crystal: 48 atoms, lattice volume = 655.694 Å³
Cr (atom 22 and its equivalents): n₀ = 4.1698, χ₀ = -0.2127 eV⁻¹, χ = -0.1199 eV⁻¹, U = 3.637 eV
Cr (atom 23 and its equivalents): n₀ = 4.1947, χ₀ = -0.2123 eV⁻¹, χ = -0.1187 eV⁻¹, U = 3.716 eV

Our DFT code, linear response in r²SCAN+U, polymorph S4, in the lowest state of the search below, with U in = Cr 3.68 eV, cell repeated 2×1×1
Crystal: 48 atoms, lattice volume = 655.694 Å³
Cr (atom 22 and its equivalents): n₀ = 4.1789, χ₀ = -0.2148 eV⁻¹, χ = -0.1207 eV⁻¹, U = 3.631 eV
Cr (atom 23 and its equivalents): n₀ = 4.2038, χ₀ = -0.2144 eV⁻¹, χ = -0.1194 eV⁻¹, U = 3.711 eV

U by element, polymorph S4. The U used comes from the state before the last search, as the mean over that element's sites, and the last column is how far it moves when recalculated in that search's lowest state
element  U used (eV)  from             change (eV)
Cr       3.68         linear response  -0.01

Occupation-matrix control in r²SCAN+U, polymorph S4, Cr with 3 electrons: 12 of 12 starts converged (the shell has 10 high-spin fillings), and the lowest 10 are listed
start                  above lowest (eV an ion)  gap (eV)  moments (μB)
↑ xz yz xy, ↓ none     0.0000                    4.42      Cr +2.53,+2.51
↑ z2 yz xy, ↓ none     0.0000                    4.43      Cr +2.53,+2.51
↑ z2 xz xy, ↓ none     0.0000                    4.43      Cr +2.53,+2.51
↑ xz x2-y2 xy, ↓ none  0.0000                    4.43      Cr +2.53,+2.51
↑ yz x2-y2 xy, ↓ none  0.0000                    4.43      Cr +2.53,+2.51
↑ z2 xz yz, ↓ none     0.0000                    4.42      Cr +2.53,+2.51
↑ z2 x2-y2 xy, ↓ none  0.0000                    4.43      Cr +2.53,+2.51
↑ z2 yz x2-y2, ↓ none  0.8925                    1.35      Cr +2.47,+2.51
↑ z2 xz x2-y2, ↓ none  0.8926                    1.35      Cr +2.47,+2.51
↑ xz xy, ↓ xy          1.2578                    3.91      Cr +0.84,+0.84

Our DFT code, U-ramping in r²SCAN+U, polymorph S4 (some columns)
ramp step   1: up U = 0.0000 eV  F+E_penalty+E_count = -23494.59709878 eV  (n_scf = 19, accepted)
ramp step   2: up U = 0.2500 eV  F+E_penalty+E_count = -23494.33017152 eV  (n_scf = 10, accepted)
ramp step   3: up U = 0.5000 eV  F+E_penalty+E_count = -23494.06477131 eV  (n_scf = 10, accepted)
ramp step   4: up U = 1.0000 eV  F+E_penalty+E_count = -23493.53848852 eV  (n_scf = 11, accepted)
ramp step   5: up U = 1.5000 eV  F+E_penalty+E_count = -23493.01813446 eV  (n_scf = 11, accepted)
ramp step   6: up U = 2.2500 eV  F+E_penalty+E_count = -23492.24850287 eV  (n_scf = 12, accepted)
ramp step   7: up U = 3.0000 eV  F+E_penalty+E_count = -23491.49169722 eV  (n_scf = 12, accepted)
ramp step   8: up U = 3.6800 eV  F+E_penalty+E_count = -23490.81640987 eV  (n_scf = 12, accepted)

The routes to the ground state at that U, polymorph S4. Each is named for its start, which the run is free to leave. The fillings tried have the nominal charge's count of electrons, or one within an electron of it. Where none of them beat the state that the search began with, an element's lowest filling is that state's
route                          E (eV)        gap (eV)  moments (μB)
lowest of all                  -23490.81641  4.427     Cr +2.53,+2.51
each element's lowest filling  -23490.81641  4.431     Cr +2.53,+2.51
Our code's search              -23490.81641  4.427     Cr +2.53,+2.51
U-ramping                      -23490.81641  4.427     Cr +2.53,+2.51

Unlike fillings after relaxation of the cell and atoms in r²SCAN+U+D4, polymorph S4. The spin orders are calculated on filling 1
state      atoms  volume (Å³ an atom)  space group  E (eV)        gap (eV)  moments (μB)
filling 1  24     13.841               C2           -23492.08333  4.316     Cr +2.55,+2.52
filling 2  24     13.809               C2           -23489.56007  3.911     Cr +0.84,+0.84

The same in HSE06+D4, polymorph S4
state      E (eV)        gap (eV)  moments (μB)
filling 1  -23442.15763  5.193     Cr +2.52,+2.50
filling 2  -23439.92329  4.174     Cr +0.84,+0.84

The primitive cell to which the supercells and wavevectors below refer, and its spins, polymorph S4
a =  -6.1522   0.0024   0.0124  (Å; length 6.152)
b =  -3.0785   6.3071   0.0058  (Å; length 7.018)
c =   2.4322  -0.0004  -8.5674  (Å; length 8.906)
element  fractional position   moment (μB)
Cr       0.9885 0.0232 0.5001  +2.54
Cr       0.7209 0.5580 0.0004  +2.52

Collinear spin orders in r²SCAN+U, polymorph S4: the lowest 14 of 17, each against parallel spins in its own supercell (rows of the matrix on the primitive cell)
supercell    spins     above parallel (meV a primitive cell)  gap (eV)
101/010/004  uuuuduud  0.492                                  4.32
101/010/002  uddu      0.982                                  4.35
110/020/001  uudd      1.258                                  4.36
102/011/003  uuuddd    1.503                                  4.34
100/020/001  uddu      2.024                                  4.35
102/010/003  ududdu    2.156                                  4.37
102/010/003  uuduud    2.171                                  4.35
100/011/002  uudd      2.268                                  4.35
102/010/003  uuuddd    2.321                                  4.37
102/010/003  uuuudd    2.337                                  4.35
100/020/001  uudd      2.537                                  4.41
100/030/001  ududdu    2.855                                  4.35
102/011/003  uuduud    2.993                                  4.36
100/030/001  uududd    3.196                                  4.41

The order that is called the lowest from here on, polymorph S4
uu in 100/010/001

Heisenberg fit, E = −Σ J s·s′ over pairs of unit spins within 8.82 Å, polymorph S4: 17 orders, rms energy 2.559 meV, rms miss of an order that is left out 0.011 meV
pair   distance (Å)  pairs a cell  J (meV)  error (meV)
Cr–Cr  5.51–5.51     2             0.629    0.002
Cr–Cr  5.58–5.59     2             0.498    0.002
Cr–Cr  6.15–6.15     2             -0.007   0.001
Cr–Cr  6.74–6.74     2             0.000    0.001
Cr–Cr  7.01–7.02     4             0.002    0.001
Cr–Cr  7.35–7.35     2             0.002    0.002

Our DFT code, HSE06, polymorph S4, the lowest order, run in supercell 101/010/004
Crystal: 96 atoms, lattice volume = 1328.740 Å³
Magnetization: 24.0000 μB (344.0000 up, 320.0000 down)
Absolute magnetization: 26.3091 μB (∫|ρ↑−ρ↓|, with the PAW one-centre terms)
E sigma→0 (E₀):  -93757.607349 eV

Our DFT code, HSE06, polymorph S4, a rival (uuuuduud in 101/010/004), run in supercell 101/010/004
Crystal: 96 atoms, lattice volume = 1328.740 Å³
Magnetization: 12.0000 μB (338.0000 up, 326.0000 down)
Absolute magnetization: 26.3015 μB (∫|ρ↑−ρ↓|, with the PAW one-centre terms)
E sigma→0 (E₀):  -93757.606048 eV

That rival above the lowest order, polymorph S4. It is the closest among the orders that fit one supercell with the lowest, kept their moments before the hybrid and differ from it in the fitted pairs' alignments. The hybrid's difference is rounded to a hundredth of a meV
functional  meV a primitive cell
r²SCAN+U    0.492
HSE06       0.330

Classical Monte Carlo on the fitted couplings, without anisotropy, polymorph S4. The order parameter m is the root of the spins' share in their strongest wavevector, and the other columns are the largest cell's. χ is from the net moment's mean square with nothing subtracted, so in a cell with a net moment it grows with the cell
T (K)  m, 384 spins  m, 1200 spins  m, 4480 spins  C (k_B a spin)  χ (μB/T a spin)  net moment / saturation  wavevector
1.7    0.891         0.885          0.880          1.12            2.94e+03         0.880                    0 0 0
2.1    0.861         0.854          0.850          1.08            2.21e+03         0.850                    0 0 0
2.79   0.808         0.798          0.791          1.14            1.45e+03         0.791                    0 0 0
3.7    0.725         0.712          0.698          1.46            848              0.698                    0 0 0
4.91   0.553         0.531          0.505          2.04            336              0.505                    0 0 0
6.07   0.274         0.183          0.113          1.08            6.6              0.072                    0.062 0 0
8.05   0.188         0.122          0.070          0.46            0.882            0.031                    0.125 0.071 0
10     0.171         0.106          0.060          0.26            0.463            0.025                    0.062 0 0

Peaks in that Monte Carlo, polymorph S4
spins  peak of m's variance (K)  maximum of smoothed C (K)  its height (k_B a spin)
384    5.58                      5.27                       2.00
1200   5.58                      5.27                       1.95
4480   5.56                      5.27                       2.34
peak of m's variance for 8 sets of couplings drawn from the fit's errors, each cooled through half as many temperatures, 384 spins (K): 5.53, 5.52, 5.54, 5.53, 5.55, 5.53, 5.57, 5.53
their standard deviation (K): 0.02
m at the lowest temperature (0.176 K), from the smallest cell to the largest: 0.989, 0.989, 0.989
the largest cell's strongest wavevector at the 51 temperatures below the peak: 0 0 0 at 51
its highest m there: 0.989

The lowest order after its own relaxation in r²SCAN+U+D4, polymorph S4
state         atoms  volume (Å³ an atom)  space group  E (eV)        gap (eV)  moments (μB)
lowest order  24     13.841               C2           -23492.08333  4.316     Cr +2.55,+2.52


Our DFT code, the lowest of the runs with spin–orbit coupling, polymorph S4. Fully relativistic potentials give this energy a zero of its own.
  R²SCAN+U gives a shell that isn't half full too little orbital moment, in an f shell by several times, so its orbital and total
  moments here are unreliable
Magnetization: |M| = 5.9982 μB,  M = (+5.9608, +0.0120, -0.6694) μB
E sigma→0 (E₀):  -23485.458382 eV
--- Hubbard shell moments (per corrected site; Tr N in electrons; μ in μ_B) ---
  shell 0 (Cr): Tr N=4.1702  μ_S=(+2.9325, +0.0059, -0.3293)  μ_L=(-0.0281, -0.0001, +0.0018)  μ=(+2.9043, +0.0058, -0.3275)
  shell 1 (Cr): Tr N=4.1956  μ_S=(+2.9298, +0.0059, -0.3290)  μ_L=(-0.0271, -0.0001, +0.0038)  μ=(+2.9027, +0.0058, -0.3252)



Our DFT code, high-frequency dielectric tensor by linear response in HSE06, polymorph S4, and the hybrid's share of exact exchange
  2.516    0.001    0.044
  0.001    2.563   -0.001
  0.044   -0.001    2.907
3 / trace = 3 / 7.986 = 0.376

On the structure relaxed in r2SCAN+EpsX+D4, polymorph S4 (24 atoms, C2, 13.498 Å³ an atom). The gaps are between the points of a coarse k-mesh, and so are upper limits
method and order              E (eV)        gap (eV)  net moment (μB)  moments (μB)
r2SCAN+EpsX+D4, lowest order  -23484.99463  7.995     6.0              Cr +2.52,+2.50
HSE06+D4, lowest order        -23442.15109  5.309     6.0              Cr +2.48,+2.46

The lowest order's own cell after that relaxation, and its moments over 0.3 μB, polymorph S4
a =  -6.1346   0.0006  -0.0083  (Å; length 6.135)
b =  -3.0680   6.2704  -0.0043  (Å; length 6.981)
c =   2.3967  -0.0001  -8.4186  (Å; length 8.753)
element  fractional position   moment (μB)
Cr       0.9896 0.0209 0.5002  +2.52
Cr       0.7211 0.5578 0.0004  +2.50

Starting structure, polymorph S5, as r²SCAN+rVV10 relaxed it
atoms  volume (Å³ an atom)
48     13.519

Our DFT code, linear response in r²SCAN+U, polymorph S5, in a first state, with U in = Cr 4.0 eV, cell repeated 1×1×1
Crystal: 48 atoms, lattice volume = 648.925 Å³
Cr (atom 44 and its equivalents): n₀ = 4.1762, χ₀ = -0.2126 eV⁻¹, χ = -0.1195 eV⁻¹, U = 3.662 eV
Cr (atom 45 and its equivalents): n₀ = 4.1631, χ₀ = -0.2135 eV⁻¹, χ = -0.1202 eV⁻¹, U = 3.632 eV
Cr (atom 46 and its equivalents): n₀ = 4.1926, χ₀ = -0.2115 eV⁻¹, χ = -0.1187 eV⁻¹, U = 3.698 eV
Cr (atom 47 and its equivalents): n₀ = 4.1809, χ₀ = -0.2097 eV⁻¹, χ = -0.1187 eV⁻¹, U = 3.653 eV

Our DFT code, linear response in r²SCAN+U, polymorph S5, in the lowest state of the search below, with U in = Cr 3.66 eV, cell repeated 1×1×1
Crystal: 48 atoms, lattice volume = 648.925 Å³
Cr (atom 44 and its equivalents): n₀ = 4.1859, χ₀ = -0.2148 eV⁻¹, χ = -0.1203 eV⁻¹, U = 3.656 eV
Cr (atom 45 and its equivalents): n₀ = 4.1729, χ₀ = -0.2157 eV⁻¹, χ = -0.1210 eV⁻¹, U = 3.627 eV
Cr (atom 46 and its equivalents): n₀ = 4.2023, χ₀ = -0.2137 eV⁻¹, χ = -0.1194 eV⁻¹, U = 3.693 eV
Cr (atom 47 and its equivalents): n₀ = 4.1905, χ₀ = -0.2119 eV⁻¹, χ = -0.1195 eV⁻¹, U = 3.648 eV

U by element, polymorph S5. The U used comes from the state before the last search, as the mean over that element's sites, and the last column is how far it moves when recalculated in that search's lowest state
element  U used (eV)  from             change (eV)
Cr       3.66         linear response  0.0

Occupation-matrix control in r²SCAN+U, polymorph S5, Cr with 3 electrons: 12 of 12 starts converged (the shell has 10 high-spin fillings), and the lowest 10 are listed
start                  above lowest (eV an ion)  gap (eV)  moments (μB)
↑ xz yz xy, ↓ none     0.0000                    4.26      Cr |m| 2.50 to 2.53
↑ z2 xz xy, ↓ none     0.0000                    4.27      Cr |m| 2.50 to 2.53
↑ z2 yz xy, ↓ none     0.0000                    4.27      Cr |m| 2.50 to 2.53
↑ xz x2-y2 xy, ↓ none  0.0000                    4.26      Cr |m| 2.50 to 2.53
↑ yz x2-y2 xy, ↓ none  0.0000                    4.26      Cr |m| 2.50 to 2.53
↑ z2 xz yz, ↓ none     0.0000                    4.26      Cr |m| 2.50 to 2.53
↑ z2 x2-y2 xy, ↓ none  0.0000                    4.27      Cr |m| 2.50 to 2.53
↑ z2 xz x2-y2, ↓ none  0.0000                    4.27      Cr |m| 2.50 to 2.53
↑ z2 yz x2-y2, ↓ none  0.0000                    4.27      Cr |m| 2.50 to 2.53
↑ yz xy, ↓ xy          1.2582                    3.84      Cr |m| 0.83 to 0.85

Our DFT code, U-ramping in r²SCAN+U, polymorph S5 (some columns)
ramp step   1: up U = 0.0000 eV  F+E_penalty+E_count = -46988.98276180 eV  (n_scf = 19, accepted)
ramp step   2: up U = 0.2500 eV  F+E_penalty+E_count = -46988.45028441 eV  (n_scf = 11, accepted)
ramp step   3: up U = 0.5000 eV  F+E_penalty+E_count = -46987.92084233 eV  (n_scf = 11, accepted)
ramp step   4: up U = 1.0000 eV  F+E_penalty+E_count = -46986.87094158 eV  (n_scf = 12, accepted)
ramp step   5: up U = 1.5000 eV  F+E_penalty+E_count = -46985.83283570 eV  (n_scf = 12, accepted)
ramp step   6: up U = 2.2500 eV  F+E_penalty+E_count = -46984.29737262 eV  (n_scf = 12, accepted)
ramp step   7: up U = 3.0000 eV  F+E_penalty+E_count = -46982.78745308 eV  (n_scf = 12, accepted)
ramp step   8: up U = 3.6600 eV  F+E_penalty+E_count = -46981.47947923 eV  (n_scf = 12, accepted)

The routes to the ground state at that U, polymorph S5. Each is named for its start, which the run is free to leave. The fillings tried have the nominal charge's count of electrons, or one within an electron of it. Where none of them beat the state that the search began with, an element's lowest filling is that state's
route                          E (eV)        gap (eV)  moments (μB)
lowest of all                  -46981.47948  4.266     Cr +2.50,+2.53,+2.50,+2.51
each element's lowest filling  -46981.47948  4.269     Cr +2.50,+2.53,+2.50,+2.51
Our code's search              -46981.47948  4.266     Cr +2.50,+2.53,+2.50,+2.51
U-ramping                      -46981.47948  4.266     Cr +2.50,+2.53,+2.50,+2.51

Unlike fillings after relaxation of the cell and atoms in r²SCAN+U+D4, polymorph S5. The spin orders are calculated on filling 1
state      atoms  volume (Å³ an atom)  space group  E (eV)        gap (eV)  moments (μB)
filling 1  48     13.478               Cc           -46984.5591   4.304     Cr +2.53,+2.53,+2.53,+2.53
filling 2  48     13.44                Cc           -46979.51603  3.882     Cr +0.84,+0.84,+0.85,+0.85

The primitive cell to which the supercells and wavevectors below refer, and its spins, polymorph S5
a =   6.9527  -0.0463   0.0815  (Å; length 6.953)
b =  -1.3841   9.0533   0.0090  (Å; length 9.158)
c =  -1.3192  -3.2313  10.2637  (Å; length 10.841)
element  fractional position   moment (μB)
Cr       0.0144 0.7473 0.4876  +2.53
Cr       0.1357 0.2322 0.1088  +2.53
Cr       0.5144 0.7473 0.9876  +2.53
Cr       0.6357 0.2322 0.6088  +2.53

Our DFT code, HSE06, polymorph S5, the lowest order, run in supercell 100/010/002
Crystal: 96 atoms, lattice volume = 1293.857 Å³
Magnetization: 24.0000 μB (344.0000 up, 320.0000 down)
Absolute magnetization: 26.2988 μB (∫|ρ↑−ρ↓|, with the PAW one-centre terms)
E sigma→0 (E₀):  -93757.834423 eV

Our DFT code, HSE06, polymorph S5, a rival (uuuuduud in 100/010/002), run in supercell 100/010/002
Crystal: 96 atoms, lattice volume = 1293.857 Å³
Magnetization: 12.0000 μB (338.0000 up, 326.0000 down)
Absolute magnetization: 26.2887 μB (∫|ρ↑−ρ↓|, with the PAW one-centre terms)
E sigma→0 (E₀):  -93757.833783 eV

The lowest order after its own relaxation in r²SCAN+U+D4, polymorph S5
state         atoms  volume (Å³ an atom)  space group  E (eV)       gap (eV)  moments (μB)
lowest order  48     13.478               Cc           -46984.5591  4.304     Cr +2.53,+2.53,+2.53,+2.53


Our DFT code, the lowest of the runs with spin–orbit coupling, polymorph S5. Fully relativistic potentials give this energy a zero of its own.
  R²SCAN+U gives a shell that isn't half full too little orbital moment, in an f shell by several times, so its orbital and total
  moments here are unreliable
Magnetization: |M| = 11.9965 μB,  M = (-5.0639, +3.2810, -10.3686) μB
E sigma→0 (E₀):  -46971.244410 eV
--- Hubbard shell moments (per corrected site; Tr N in electrons; μ in μ_B) ---
  shell 0 (Cr): Tr N=4.1798  μ_S=(-1.2456, +0.8071, -2.5505)  μ_L=(+0.0117, -0.0082, +0.0240)  μ=(-1.2339, +0.7989, -2.5266)
  shell 1 (Cr): Tr N=4.1797  μ_S=(-1.2456, +0.8071, -2.5505)  μ_L=(+0.0117, -0.0071, +0.0243)  μ=(-1.2339, +0.8000, -2.5262)
  shell 2 (Cr): Tr N=4.1798  μ_S=(-1.2456, +0.8071, -2.5506)  μ_L=(+0.0117, -0.0082, +0.0240)  μ=(-1.2339, +0.7989, -2.5266)
  shell 3 (Cr): Tr N=4.1798  μ_S=(-1.2456, +0.8071, -2.5505)  μ_L=(+0.0117, -0.0071, +0.0243)  μ=(-1.2339, +0.8000, -2.5262)



Starting structure, polymorph S9, as r²SCAN+rVV10 relaxed it
atoms  volume (Å³ an atom)
48     14.440

Our DFT code, linear response in r²SCAN+U, polymorph S9, in a first state, with U in = Cr 4.0 eV, cell repeated 2×1×1
Crystal: 96 atoms, lattice volume = 1386.244 Å³
Cr (atom 44 and its equivalents): n₀ = 4.2052, χ₀ = -0.2177 eV⁻¹, χ = -0.1200 eV⁻¹, U = 3.740 eV

Our DFT code, linear response in r²SCAN+U, polymorph S9, in the lowest state of the search below, with U in = Cr 3.74 eV, cell repeated 2×1×1
Crystal: 96 atoms, lattice volume = 1386.244 Å³
Cr (atom 44 and its equivalents): n₀ = 4.2128, χ₀ = -0.2195 eV⁻¹, χ = -0.1206 eV⁻¹, U = 3.736 eV

U by element, polymorph S9. The U used comes from the state before the last search, as the mean over that element's sites, and the last column is how far it moves when recalculated in that search's lowest state
element  U used (eV)  from             change (eV)
Cr       3.74         linear response  0.0

Occupation-matrix control in r²SCAN+U, polymorph S9, Cr with 3 electrons: 12 of 12 starts converged, and the lowest 10 end within 1 meV an ion of each other
above lowest (eV an ion)  gap (eV)  moments (μB)
0.0000                    3.91      Cr |m| 2.47 to 2.47

Our DFT code, U-ramping in r²SCAN+U, polymorph S9 (some columns)
ramp step   1: up U = 0.0000 eV  F+E_penalty+E_count = -46988.99088433 eV  (n_scf = 19, accepted)
ramp step   2: up U = 0.2500 eV  F+E_penalty+E_count = -46988.44924782 eV  (n_scf = 11, accepted)
ramp step   3: up U = 0.5000 eV  F+E_penalty+E_count = -46987.91073368 eV  (n_scf = 11, accepted)
ramp step   4: up U = 1.0000 eV  F+E_penalty+E_count = -46986.84293182 eV  (n_scf = 12, accepted)
ramp step   5: up U = 1.5000 eV  F+E_penalty+E_count = -46985.78722664 eV  (n_scf = 12, accepted)
ramp step   6: up U = 2.2500 eV  F+E_penalty+E_count = -46984.22589246 eV  (n_scf = 12, accepted)
ramp step   7: up U = 3.0000 eV  F+E_penalty+E_count = -46982.69070673 eV  (n_scf = 13, accepted)
ramp step   8: up U = 3.7400 eV  F+E_penalty+E_count = -46981.20114686 eV  (n_scf = 13, accepted)

The routes to the ground state at that U, polymorph S9. Each is named for its start, which the run is free to leave. The fillings tried have the nominal charge's count of electrons, or one within an electron of it. Where none of them beat the state that the search began with, an element's lowest filling is that state's
route                          E (eV)        gap (eV)  moments (μB)
lowest of all                  -46981.21193  4.259     Cr -2.46,-2.46,+2.46,+2.46
each element's lowest filling  -46981.20114  3.909     Cr +2.47,+2.47,+2.47,+2.47
Our code's search              -46981.21193  4.259     Cr -2.46,-2.46,+2.46,+2.46
U-ramping                      -46981.20115  3.907     Cr +2.47,+2.47,+2.47,+2.47

Unlike fillings after relaxation of the cell and atoms in r²SCAN+U+D4, polymorph S9. The spin orders are calculated on filling 1
state      atoms  volume (Å³ an atom)  space group  E (eV)        gap (eV)  moments (μB)
filling 1  48     14.729               P2_12_12_1   -46983.65414  3.782     Cr +2.48,+2.48,+2.48,+2.48
filling 2  48     14.688               P2_12_12_1   -46978.65859  3.515     Cr +0.84,+0.84,+0.84,+0.84

The same in HSE06+D4, polymorph S9
state      E (eV)        gap (eV)  moments (μB)
filling 1  -46884.10421  4.633     Cr +2.46,+2.46,+2.46,+2.46
filling 2  -46879.65709  3.747     Cr +0.82,+0.82,+0.82,+0.82

The primitive cell to which the supercells and wavevectors below refer, and its spins, polymorph S9
a =   6.3252  -0.0000  -0.0001  (Å; length 6.325)
b =  -0.0000   7.5873   0.0001  (Å; length 7.587)
c =  -0.0002   0.0001  14.7314  (Å; length 14.731)
element  fractional position   moment (μB)
Cr       0.8253 0.1173 0.0553  +2.48
Cr       0.1754 0.6173 0.4446  +2.48
Cr       0.6754 0.8833 0.5553  +2.48
Cr       0.3253 0.3833 0.9446  +2.48

Collinear spin orders in r²SCAN+U, polymorph S9: the lowest 14 of 16, each against parallel spins in its own supercell (rows of the matrix on the primitive cell)
supercell    spins     above parallel (meV a primitive cell)  gap (eV)
100/010/001  udud      -10.437                                4.16
100/011/002  uudududd  -10.418                                4.14
100/011/002  uududdud  -10.413                                4.14
100/010/001  uudd      -10.411                                4.14
100/011/002  uuududdd  -5.187                                 3.82
100/020/001  uududdud  -5.185                                 3.82
100/020/001  uuuddddu  -5.176                                 3.82
101/010/002  uuudddud  -5.166                                 3.85
101/010/002  uuuddddu  -5.131                                 3.86
101/010/002  uuuudddd  -5.118                                 3.86
101/010/002  uduududd  -5.102                                 3.87
110/020/001  uududdud  -5.099                                 3.86
110/020/001  uuuddddu  -5.089                                 3.85
100/020/001  uuuududd  -2.567                                 3.81

The order that is called the lowest from here on, polymorph S9
udud in 100/010/001

Heisenberg fit, E = −Σ J s·s′ over pairs of unit spins within 7.75 Å, polymorph S9: 16 orders, rms energy 6.512 meV, rms miss of an order that is left out 0.007 meV
pair   distance (Å)  pairs a cell  J (meV)  error (meV)
Cr–Cr  4.09–4.09     4             -1.306   0.001
Cr–Cr  6.33–6.33     4             0.011    0.000
Cr–Cr  6.61–6.61     4             0.002    0.001
Cr–Cr  7.22–7.22     4             -0.001   0.001
Cr–Cr  7.59–7.59     4             0.004    0.000
Cr–Cr  7.64–7.64     4             0.002    0.001

Our DFT code, HSE06, polymorph S9, the lowest order, run in supercell 100/010/001
Crystal: 48 atoms, lattice volume = 706.974 Å³
Magnetization: 0.0000 μB (166.0000 up, 166.0000 down)
Absolute magnetization: 12.9439 μB (∫|ρ↑−ρ↓|, with the PAW one-centre terms)
E sigma→0 (E₀):  -46878.918303 eV

Our DFT code, HSE06, polymorph S9, a rival (uudd in 100/010/001), run in supercell 100/010/001
Crystal: 48 atoms, lattice volume = 706.974 Å³
Magnetization: 0.0000 μB (166.0000 up, 166.0000 down)
Absolute magnetization: 12.9467 μB (∫|ρ↑−ρ↓|, with the PAW one-centre terms)
E sigma→0 (E₀):  -46878.918247 eV

That rival above the lowest order, polymorph S9. It is the closest among the orders that fit one supercell with the lowest, kept their moments before the hybrid and differ from it in the fitted pairs' alignments. The hybrid's difference is rounded to a hundredth of a meV
functional  meV a primitive cell
r²SCAN+U    0.026
HSE06       0.060
other orders that lie below that rival in r²SCAN+U and weren't run in HSE06: 2, the nearest within 0.019 meV of the lowest

Classical Monte Carlo on the fitted couplings, without anisotropy, polymorph S9. The order parameter m is the root of the spins' share in their strongest wavevector, and the other columns are the largest cell's. χ is from the net moment's mean square with nothing subtracted, so in a cell with a net moment it grows with the cell
T (K)  m, 288 spins  m, 1280 spins  m, 4032 spins  C (k_B a spin)  χ (μB/T a spin)  net moment / saturation  wavevector
0.205  0.678         0.822          0.787          1.08            0.0407           0.001                    0 0 0
0.272  0.651         0.725          0.719          1.20            0.0457           0.001                    0 0 0
0.361  0.561         0.559          0.701          0.85            0.0488           0.002                    0 0 0
0.48   0.492         0.433          0.504          1.10            0.0443           0.002                    0 0 0
0.636  0.498         0.331          0.284          0.97            0.0511           0.002                    0 0.083 0
0.845  0.462         0.314          0.228          1.00            0.0531           0.003                    0 0 0.333

Peaks in that Monte Carlo, polymorph S9
spins  peak of m's variance (K)  maximum of smoothed C (K)  its height (k_B a spin)
288    0.22                      4.01                       1.16
1280   0.45                      3.73                       1.11
4032   0.44                      3.24                       1.11
peak of m's variance for 8 sets of couplings drawn from the fit's errors, each cooled through half as many temperatures, 288 spins (K): 0.57, 0.32, 0.32, 0.32, 0.32, 0.33, 0.32, 0.32
their standard deviation (K): 0.09
m at the lowest temperature (0.205 K), from the smallest cell to the largest: 0.678, 0.822, 0.787
the largest cell's strongest wavevector at the 11 temperatures below the peak: 0 0 0 at 11
its highest m there: 0.793

The lowest order after its own relaxation in r²SCAN+U+D4, polymorph S9
state         atoms  volume (Å³ an atom)  space group  E (eV)        gap (eV)  moments (μB)
lowest order  48     14.726               P2_12_12_1   -46983.66555  4.159     Cr +2.48,-2.48,+2.48,-2.48


Our DFT code, the lowest of the runs with spin–orbit coupling, polymorph S9. Fully relativistic potentials give this energy a zero of its own.
  R²SCAN+U gives a shell that isn't half full too little orbital moment, in an f shell by several times, so its orbital and total
  moments here are unreliable
Magnetization: |M| = 0.0005 μB,  M = (+0.0000, +0.0005, -0.0000) μB
E sigma→0 (E₀):  -46970.524287 eV
--- Hubbard shell moments (per corrected site; Tr N in electrons; μ in μ_B) ---
  shell 0 (Cr): Tr N=4.2027  μ_S=(+2.9330, -0.0014, +0.0034)  μ_L=(-0.0272, +0.0003, +0.0005)  μ=(+2.9058, -0.0011, +0.0038)
  shell 1 (Cr): Tr N=4.2027  μ_S=(-2.9330, +0.0015, -0.0034)  μ_L=(+0.0272, +0.0003, -0.0005)  μ=(-2.9058, +0.0018, -0.0038)
  shell 2 (Cr): Tr N=4.2027  μ_S=(+2.9330, -0.0014, +0.0037)  μ_L=(-0.0272, +0.0003, -0.0005)  μ=(+2.9058, -0.0011, +0.0031)
  shell 3 (Cr): Tr N=4.2027  μ_S=(-2.9330, +0.0015, -0.0037)  μ_L=(+0.0272, +0.0003, +0.0005)  μ=(-2.9058, +0.0018, -0.0031)



Our DFT code, high-frequency dielectric tensor by linear response in HSE06, polymorph S9, and the hybrid's share of exact exchange
  2.518   -0.000   -0.000
 -0.000    2.590   -0.000
 -0.000   -0.000    2.441
3 / trace = 3 / 7.549 = 0.397
Our DFT code warned that the k-mesh looks too coarse for this response.


The lowest order's own cell after that relaxation, and its moments over 0.3 μB, polymorph S9
a =   6.2508   0.0001  -0.0000  (Å; length 6.251)
b =   0.0001   7.5293   0.0000  (Å; length 7.529)
c =  -0.0000   0.0000  14.5939  (Å; length 14.594)
element  fractional position   moment (μB)
Cr       0.8256 0.1189 0.0553  +2.46
Cr       0.1751 0.6189 0.4446  -2.46
Cr       0.6751 0.8817 0.5553  +2.46
Cr       0.3256 0.3817 0.9446  -2.46
